# Thermoelectric transport: NaZn6Cu6Ag5I24, polymorph S908

The nominal charges in NaZn6Cu6Ag5I24 are Na +1, Zn +2, Cu +1, Ag +1 and I -1.

Seebeck coefficient from the bands alone at 300 K, by net doping, for S908 with a gap of 3.79 eV, in μV/K (VASP, r²SCAN without spin–orbit coupling; BoltzTraP2; ± is the largest change with a tenth of the k-points left out)
| State | Carriers | 10¹⁸ per cm³ | 10¹⁹ | 10²⁰ | 10¹⁹, with the rate following the density of states |
| --- | --- | --- | --- | --- | --- |
| S908 | holes | +620 | +422 ± 1 | +230 | +344 |
| S908 | electrons | −321 | −141 ± 1 | −40 | −100 |

No power factor or zT
Neither is given for holes and electrons, since their scattering wasn't calculated.
